# Thermal expansion and heat capacity: Rb3Er2Cl3O12, polymorph S7

The nominal charges in Rb3Er2Cl3O12 are Rb +1, Er +3, Cl +5 and O -2.

The phonons here are calculated in the learned interatomic potential that was used for the structure search.

## Polymorph S7

The structure (P1, 40 atoms) was taken from DFT and relaxed again in the learned potential, since phonons need a structure at rest in the forces that are used. Its volume went from 19.544 to 19.974 Å³ per atom, a change of 2.2%, and the furthest that an atom moved within the cell was 1.125 Å. The conventional cell is then a = 6.248, b = 6.260 and c = 20.521 Å, with α = 90.9°, β = 95.4° and γ = 90.0°.

The force constants come from moving each of the 40 atoms of the primitive cell by ±0.02 Å along three axes, in a supercell of 2320 atoms whose shortest repeat is 38.8 Å. On a mesh of 12×12×4 wave vectors, which avoids Γ, the frequencies reach 47.91 THz and average 7.61 THz. The lowest is 0.10 THz, so none on this mesh is imaginary.

The softest interpolated modes were calculated again in supercells that hold their wave vectors, which are given in the conventional cell's reciprocal axes.

| q | Atoms in the supercell | Lowest mode as interpolated (THz) | Calculated directly (THz) |
| --- | --- | --- | --- |
| (0, 0, 1/2) | 80 | 0.08i | 0.13 |

The harmonic modes give the following.

| T (K) | Heat capacity at a fixed cell (J/(K mol of atoms)) | Vibrational entropy (J/(K mol of atoms)) |
| --- | --- | --- |
| 50 | 10.65 | 7.44 |
| 100 | 16.38 | 16.89 |
| 150 | 18.91 | 24.07 |
| 200 | 20.28 | 29.72 |
| 250 | 21.12 | 34.34 |
| 300 | 21.69 | 38.25 |
| 350 | 22.11 | 41.62 |
| 400 | 22.45 | 44.60 |
| 450 | 22.72 | 47.26 |
| 500 | 22.96 | 49.67 |
| 600 | 23.35 | 53.89 |
| 700 | 23.64 | 57.51 |
| 800 | 23.87 | 60.68 |
| 900 | 24.05 | 63.51 |
| 1000 | 24.19 | 66.05 |

As a test, six supercells were drawn from the harmonic phonons' own distribution of displacements, with zero-point motion. This is the rms force that the harmonic constants miss in them, as a share of the whole, at the first of 100, 300 and 600 K where it passes 40%. The test's supercell is smaller than the phonons', and has harmonic constants of its own. A large share need not shift an element's mean frequency much.

| T (K) | All atoms of S7 | O | Cl | Rb | Er |
| --- | --- | --- | --- | --- | --- |
| 100 | 95% | 96% | 22% | 25% | 30% |

Polymorph S7's thermal expansion couldn't be calculated. To first order, warming to 300 K would strain it by 3.1% in the mean and 8.9% along one direction, and that theory is used only up to 1.7% and 3%. For these phonons DFT's structure of S7 was relaxed afresh in the learned potential, which changed it by 2.2% in volume and up to 1.13 Å in an atom's place. The phonons are those of the result, which can differ from the search's structure too. With the force constants interpolated between the supercell's own wave vectors, S7 has imaginary modes down to 0.08i THz, which are left out of any sum that meets them. At q = (0, 0, 1/2) in the conventional cell's reciprocal axes, interpolation gives 0.08i THz, and a supercell that holds that wave vector gives 0.13 THz. So that mode is an artefact of the interpolation. The potential has no spins, so magnetic order, its heat capacity and its coupling to the lattice are left out. In S7 95% of the rms force at 100 K isn't harmonic, so its values at that temperature and above are rough. No separate long-range electric term is added to the phonons, so the splitting of longitudinal from transverse optical modes is missing at Γ and rough near it. Values above room temperature assume that the phase survives.
